# Excerpts of the magnetic runs: GdTlSnS4 (part 2 of 4)

These runs are our DFT code's, and start from VASP's structure. Unless another functional is named they are based on r²SCAN, with a Hubbard U where the polymorph has one.

The nominal charges in GdTlSnS4 are Gd +3, Tl +1, Sn +4 and S -2.

Peaks in that Monte Carlo, polymorph S16
spins  peak of m's variance (K)  maximum of smoothed C (K)  its height (k_B a spin)
320    5.4                       10.8                       1.91
1536   6.22                      10                         1.78
4224   5.85                      9.36                       1.74
peak of m's variance for 8 sets of couplings drawn from the fit's errors, each cooled through half as many temperatures, 320 spins (K): 2.67, 3.24, 2.71, 6.19, 5.57, 2.66, 3.35, 0.87
their standard deviation (K): 1.71
m at the lowest temperature (0.416 K), from the smallest cell to the largest: 0.977, 0.977, 0.980
the largest cell's strongest wavevector at the 40 temperatures below the peak: 0 0 0 at 40
its highest m there: 0.980

The lowest order after its own relaxation in r²SCAN+U+D4, polymorph S16
state         atoms  volume (Å³ an atom)  space group  E (eV)        gap (eV)  moments (μB)
lowest order  28     24.77                Pm           -121902.6712  1.254     Gd +7.03,+7.03,-7.03,-7.03



Our DFT code, the lowest of the runs with spin–orbit coupling, polymorph S16. Fully relativistic potentials give this energy a zero of its own
Magnetization: |M| = 0.0001 μB,  M = (+0.0000, +0.0001, +0.0000) μB
E sigma→0 (E₀):  -121645.974088 eV
--- Hubbard shell moments (per corrected site; Tr N in electrons; μ in μ_B) ---
  shell 0 (Gd): Tr N=7.0314  μ_S=(-0.0291, -6.9351, -0.0819)  μ_L=(-0.0001, -0.0148, -0.0002)  μ=(-0.0292, -6.9499, -0.0821)
  shell 1 (Gd): Tr N=7.0315  μ_S=(-0.0291, -6.9351, -0.0818)  μ_L=(-0.0001, -0.0148, -0.0001)  μ=(-0.0292, -6.9499, -0.0820)
  shell 2 (Gd): Tr N=7.0314  μ_S=(+0.0291, +6.9354, +0.0818)  μ_L=(+0.0001, +0.0151, +0.0003)  μ=(+0.0292, +6.9505, +0.0821)
  shell 3 (Gd): Tr N=7.0315  μ_S=(+0.0291, +6.9352, +0.0819)  μ_L=(+0.0001, +0.0151, +0.0001)  μ=(+0.0292, +6.9504, +0.0819)



Our DFT code, high-frequency dielectric tensor by linear response in HSE06, polymorph S16, and the hybrid's share of exact exchange
  6.361    0.000   -0.000
  0.000    6.420   -0.001
 -0.000   -0.001    6.599
3 / trace = 3 / 19.380 = 0.155
Our DFT code warned that the k-mesh looks too coarse for this response.

On the structure relaxed in r2SCAN+EpsX+D4, polymorph S16 (28 atoms, Pm, 24.663 Å³ an atom). The gaps are between the points of a coarse k-mesh, and so are upper limits
method and order                E (eV)         gap (eV)  net moment (μB)  moments (μB)
r2SCAN+EpsX+D4, lowest order    -121889.53117  2.113     0.0              Gd +7.02,+7.02,-7.02,-7.02
r2SCAN+EpsX+D4, parallel spins  -121889.51708  2.104     28.0             Gd +7.01,+7.01,+7.01,+7.01
HSE06+D4, lowest order          -121723.96291  1.758     0.0              Gd +7.00,+7.00,-7.00,-7.00

The lowest order's own cell after that relaxation, and its moments over 0.3 μB, polymorph S16
a =   3.8333  -0.0023  -0.0023  (Å; length 3.833)
b =   0.0066  11.2373  -0.1323  (Å; length 11.238)
c =   0.0095   0.2504  16.0287  (Å; length 16.031)
element  fractional position   moment (μB)
Gd       0.4514 0.5602 0.6004  +7.02
Gd       0.4515 0.0587 0.8993  +7.02
Gd       0.4515 0.7217 0.8343  -7.02
Gd       0.4514 0.2232 0.6661  -7.02

Starting structure, polymorph S2, from a relaxation in r²SCAN+rVV10 that didn't meet its tolerances
atoms  volume (Å³ an atom)
56     24.365

Our DFT code, linear response in r²SCAN+U, polymorph S2, in a first state, with U in = Gd 4.0 eV, cell repeated 1×1×1
Crystal: 56 atoms, lattice volume = 1364.417 Å³
Gd (atom 40 and its equivalents): n₀ = 7.0321, χ₀ = -0.0123 eV⁻¹, χ = -0.0119 eV⁻¹, U = 2.589 eV
Gd (atom 41 and its equivalents): n₀ = 7.0322, χ₀ = -0.0123 eV⁻¹, χ = -0.0120 eV⁻¹, U = 2.601 eV
Gd (atom 42 and its equivalents): n₀ = 7.0315, χ₀ = -0.0122 eV⁻¹, χ = -0.0118 eV⁻¹, U = 2.531 eV
Gd (atom 43 and its equivalents): n₀ = 7.0315, χ₀ = -0.0122 eV⁻¹, χ = -0.0118 eV⁻¹, U = 2.528 eV
Gd (atom 44 and its equivalents): n₀ = 7.0321, χ₀ = -0.0123 eV⁻¹, χ = -0.0119 eV⁻¹, U = 2.587 eV
Gd (atom 45 and its equivalents): n₀ = 7.0321, χ₀ = -0.0123 eV⁻¹, χ = -0.0119 eV⁻¹, U = 2.589 eV
Gd (atom 46 and its equivalents): n₀ = 7.0314, χ₀ = -0.0121 eV⁻¹, χ = -0.0118 eV⁻¹, U = 2.526 eV
Gd (atom 47 and its equivalents): n₀ = 7.0314, χ₀ = -0.0121 eV⁻¹, χ = -0.0118 eV⁻¹, U = 2.522 eV

Mean energy of the shell's filled levels (eV), polymorph S2, and the U at which r²SCAN+U meets HSE06: U in + (HSE06 − at U in) / (at U in + 1 − at U in)
element  measured from                      HSE06   at U in  at U in + 1  U (eV)
Gd       the mean of the filled S p levels  -4.038  -4.145   -4.681       3.8

Our DFT code, linear response in r²SCAN+U, polymorph S2, in the lowest state of the search below, with U in = Gd 3.8 eV, cell repeated 1×1×1
Crystal: 56 atoms, lattice volume = 1364.417 Å³
Gd (atom 40 and its equivalents): n₀ = 7.0332, χ₀ = -0.0129 eV⁻¹, χ = -0.0125 eV⁻¹, U = 2.676 eV
Gd (atom 41 and its equivalents): n₀ = 7.0333, χ₀ = -0.0129 eV⁻¹, χ = -0.0125 eV⁻¹, U = 2.688 eV
Gd (atom 42 and its equivalents): n₀ = 7.0326, χ₀ = -0.0128 eV⁻¹, χ = -0.0123 eV⁻¹, U = 2.620 eV
Gd (atom 43 and its equivalents): n₀ = 7.0326, χ₀ = -0.0127 eV⁻¹, χ = -0.0123 eV⁻¹, U = 2.619 eV
Gd (atom 44 and its equivalents): n₀ = 7.0332, χ₀ = -0.0129 eV⁻¹, χ = -0.0125 eV⁻¹, U = 2.674 eV
Gd (atom 45 and its equivalents): n₀ = 7.0332, χ₀ = -0.0129 eV⁻¹, χ = -0.0125 eV⁻¹, U = 2.676 eV
Gd (atom 46 and its equivalents): n₀ = 7.0325, χ₀ = -0.0127 eV⁻¹, χ = -0.0123 eV⁻¹, U = 2.617 eV
Gd (atom 47 and its equivalents): n₀ = 7.0325, χ₀ = -0.0127 eV⁻¹, χ = -0.0123 eV⁻¹, U = 2.612 eV

Mean energy of the shell's filled levels (eV), polymorph S2, and the U at which r²SCAN+U meets HSE06: U in + (HSE06 − at U in) / (at U in + 1 − at U in)
element  measured from                      HSE06   at U in  at U in + 1  U (eV)
Gd       the mean of the filled S p levels  -4.038  -4.037   -4.574       3.8

U by element, polymorph S2. The U used comes from the state before the last search, as the mean over that element's sites, and the last column is how far it moves when recalculated in that search's lowest state
element  U used (eV)  from              change (eV)
Gd       3.8          matched to HSE06  0.0

Occupation-matrix control in r²SCAN+U, polymorph S2, Gd with 7 electrons: 1 of 1 starts converged (its two orbital bases give 1 distinct high-spin filling), and the lowest 1 are listed
start                                              above lowest (eV an ion)  gap (eV)  moments (μB)
↑ x3 y3 z3 x(y2-z2) y(z2-x2) z(x2-y2) xyz, ↓ none  0.0000                    1.21      Gd |m| 7.01 to 7.02

Our DFT code, U-ramping in r²SCAN+U, polymorph S2 (some columns)
ramp step   1: up U = 0.0000 eV  F+E_penalty+E_count = -243798.27932058 eV  (n_scf = 28, accepted)
ramp step   2: up U = 0.2500 eV  F+E_penalty+E_count = -243798.20327589 eV  (n_scf = 9, accepted)
ramp step   3: up U = 0.5000 eV  F+E_penalty+E_count = -243798.13073411 eV  (n_scf = 9, accepted)
ramp step   4: up U = 1.0000 eV  F+E_penalty+E_count = -243797.99532808 eV  (n_scf = 10, accepted)
ramp step   5: up U = 1.5000 eV  F+E_penalty+E_count = -243797.87156470 eV  (n_scf = 10, accepted)
ramp step   6: up U = 2.2500 eV  F+E_penalty+E_count = -243797.70484454 eV  (n_scf = 11, accepted)
ramp step   7: up U = 3.0000 eV  F+E_penalty+E_count = -243797.55746853 eV  (n_scf = 10, accepted)
ramp step   8: up U = 3.7500 eV  F+E_penalty+E_count = -243797.42630350 eV  (n_scf = 10, accepted)
ramp step   9: up U = 3.8000 eV  F+E_penalty+E_count = -243797.41807031 eV  (n_scf = 7, accepted)

The routes to the ground state at that U, polymorph S2. Each is named for its start, which the run is free to leave. The fillings tried have the nominal charge's count of electrons, or one within an electron of it. Where none of them beat the state that the search began with, an element's lowest filling is that state's
route                          E (eV)         gap (eV)  moments (μB)
lowest of all                  -243797.41807  1.212     Gd +7.01,+7.01,+7.02,+7.02,+7.01,+7.01,+7.02,+7.02
each element's lowest filling  -243797.41807  1.212     Gd +7.01,+7.01,+7.02,+7.02,+7.01,+7.01,+7.02,+7.02
Our code's search              -243797.41807  1.212     Gd +7.01,+7.01,+7.02,+7.02,+7.01,+7.01,+7.02,+7.02
U-ramping                      -243797.41807  1.212     Gd +7.01,+7.01,+7.02,+7.02,+7.01,+7.01,+7.02,+7.02

The state that goes on, after relaxation of the cell and atoms in r²SCAN+U+D4, polymorph S2
state      atoms  volume (Å³ an atom)  space group  E (eV)         gap (eV)  moments (μB)
filling 1  56     24.783               Pmc2_1       -243805.30177  1.237     Gd +7.02,+7.02,+7.02,+7.02,+7.02,+7.02,+7.02,+7.02

The primitive cell to which the supercells and wavevectors below refer, and its spins, polymorph S2
a =   3.8248   0.0004   0.0011  (Å; length 3.825)
b =  -0.0011  11.2587   0.0033  (Å; length 11.259)
c =  -0.0102  -0.0222  32.2294  (Å; length 32.229)
element  fractional position   moment (μB)
Gd       0.0077 0.4245 0.9252  +7.02
Gd       0.0083 0.9263 0.5750  +7.02
Gd       0.0083 0.2649 0.5421  +7.02
Gd       0.0076 0.7628 0.9583  +7.02
Gd       0.0084 0.4261 0.4253  +7.02
Gd       0.0076 0.9246 0.0751  +7.02
Gd       0.0077 0.2630 0.0420  +7.02
Gd       0.0083 0.7647 0.4582  +7.02

Collinear spin orders in r²SCAN+U, polymorph S2: the lowest 14 of 32, each against parallel spins in its own supercell (rows of the matrix on the primitive cell)
supercell    spins             above parallel (meV a primitive cell)  gap (eV)
100/010/001  uudduudd          -32.742                                1.25
100/011/002  dddududuuuududud  -25.201                                1.28
100/010/001  uuuddudu          -24.319                                1.26
100/011/002  dduududuuuddudud  -23.490                                1.28
100/011/002  uddduuddduuudddu  -23.016                                1.28
100/010/001  uudddduu          -22.345                                1.28
200/010/001  duuuudduudduduud  -20.977                                1.28
200/010/001  udduduuduuududdu  -20.301                                1.28
110/020/001  duddddududuuuudu  -19.146                                1.28
100/010/001  uduuudud          -19.120                                1.27
100/010/001  uuuuuudd          -18.722                                1.26
100/010/001  uduududd          -18.721                                1.28
200/010/001  uuuuuuuddddddddu  -17.810                                1.28
110/020/001  dudududuuduuudud  -17.667                                1.28

The order that is called the lowest from here on, polymorph S2
uudduudd in 100/010/001
By total energy a primitive cell, a run in another supercell lies below it, because the two supercells' parallel starts differ by more than its lead over that run. That can come from their k-meshes, or from a parallel start trapped in a higher state, which would flatter its supercell's orders, so this order may not be the lowest.


Our DFT code, HSE06, polymorph S2, the lowest order, run in supercell 100/011/002
Crystal: 112 atoms, lattice volume = 2775.714 Å³
Magnetization: 0.0000 μB (552.0000 up, 552.0000 down)
Absolute magnetization: 114.7965 μB (∫|ρ↑−ρ↓|, with the PAW one-centre terms)
E sigma→0 (E₀):  -486857.861804 eV

Our DFT code, HSE06, polymorph S2, a rival (dddududuuuududud in 100/011/002), run in supercell 100/011/002
Crystal: 112 atoms, lattice volume = 2775.714 Å³
Magnetization: 0.0000 μB (552.0000 up, 552.0000 down)
Absolute magnetization: 114.8138 μB (∫|ρ↑−ρ↓|, with the PAW one-centre terms)
E sigma→0 (E₀):  -486857.852518 eV

That rival above the lowest order, polymorph S2. It is the closest among the orders that fit one supercell with the lowest, kept their moments before the hybrid and differ from it in the fitted pairs' alignments. The hybrid's difference is rounded to a hundredth of a meV
functional  meV a primitive cell
r²SCAN+U    7.542
HSE06       4.640



The lowest order after its own relaxation in r²SCAN+U+D4, polymorph S2
state         atoms  volume (Å³ an atom)  space group  E (eV)         gap (eV)  moments (μB)
lowest order  56     24.783               Pmc2_1       -243805.33466  1.247     Gd +7.03,+7.03,-7.03,-7.03,+7.03,+7.03,-7.03,-7.03



Our DFT code, the lowest of the runs with spin–orbit coupling, polymorph S2. Fully relativistic potentials give this energy a zero of its own
Magnetization: |M| = 0.0001 μB,  M = (-0.0000, -0.0001, +0.0000) μB
E sigma→0 (E₀):  -243291.944471 eV
--- Hubbard shell moments (per corrected site; Tr N in electrons; μ in μ_B) ---
  shell 0 (Gd): Tr N=7.0315  μ_S=(+0.0000, +6.9356, -0.0000)  μ_L=(-0.0000, +0.0148, -0.0001)  μ=(-0.0000, +6.9504, -0.0001)
  shell 1 (Gd): Tr N=7.0315  μ_S=(-0.0000, +6.9356, +0.0000)  μ_L=(+0.0000, +0.0148, +0.0000)  μ=(-0.0000, +6.9504, +0.0001)
  shell 2 (Gd): Tr N=7.0315  μ_S=(-0.0000, -6.9358, -0.0000)  μ_L=(+0.0000, -0.0152, +0.0001)  μ=(+0.0000, -6.9510, +0.0001)
  shell 3 (Gd): Tr N=7.0315  μ_S=(-0.0000, -6.9358, +0.0000)  μ_L=(+0.0000, -0.0152, -0.0001)  μ=(+0.0000, -6.9509, -0.0001)
  shell 4 (Gd): Tr N=7.0315  μ_S=(-0.0000, +6.9356, -0.0000)  μ_L=(-0.0000, +0.0148, -0.0000)  μ=(-0.0000, +6.9504, -0.0001)
  (the other shells' lines are left out)



Our DFT code, high-frequency dielectric response in HSE06, polymorph S2
The run left the spins that it started with, so it sets no share of exact exchange, and the final method is HSE06+D4.

On the structure relaxed in HSE06+D4, polymorph S2 (56 atoms, Pmc2_1, 24.422 Å³ an atom). The gaps are between the points of a coarse k-mesh, and so are upper limits
method and order          E (eV)         gap (eV)  net moment (μB)  moments (μB)
HSE06+D4, lowest order    -243447.97609  1.788     0.0              Gd +7.00,+7.00,-7.00,-7.00,+7.00,+7.00,-7.00,-7.00
HSE06+D4, parallel spins  -243447.95688  1.782     56.0             Gd +6.99,+6.99,+7.00,+7.00,+6.99,+6.99,+7.00,+7.00

The lowest order's own cell after that relaxation, and its moments over 0.3 μB, polymorph S2
a =   3.8262   0.0004   0.0012  (Å; length 3.826)
b =  -0.0011  11.1819   0.0019  (Å; length 11.182)
c =  -0.0097  -0.0258  31.9651  (Å; length 31.965)
element  fractional position   moment (μB)
Gd       0.0078 0.4236 0.9257  +7.00
Gd       0.0081 0.9261 0.5745  +7.00
Gd       0.0081 0.2633 0.5424  -7.00
Gd       0.0078 0.7605 0.9581  -7.00
Gd       0.0081 0.4258 0.4258  +7.00
Gd       0.0078 0.9238 0.0746  +7.00
Gd       0.0078 0.2608 0.0423  -7.00
Gd       0.0081 0.7631 0.4580  -7.00

Starting structure, polymorph S3, from a relaxation in r²SCAN+rVV10 that didn't meet its tolerances
atoms  volume (Å³ an atom)
56     24.255

Our DFT code, linear response in r²SCAN+U, polymorph S3, in a first state, with U in = Gd 4.0 eV, cell repeated 1×1×1
Crystal: 56 atoms, lattice volume = 1358.305 Å³
Gd (atom 40 and its equivalents): n₀ = 7.0320, χ₀ = -0.0123 eV⁻¹, χ = -0.0119 eV⁻¹, U = 2.565 eV
Gd (atom 41 and its equivalents): n₀ = 7.0322, χ₀ = -0.0123 eV⁻¹, χ = -0.0119 eV⁻¹, U = 2.597 eV
Gd (atom 42 and its equivalents): n₀ = 7.0316, χ₀ = -0.0122 eV⁻¹, χ = -0.0118 eV⁻¹, U = 2.542 eV
Gd (atom 43 and its equivalents): n₀ = 7.0318, χ₀ = -0.0122 eV⁻¹, χ = -0.0119 eV⁻¹, U = 2.561 eV
Gd (atom 44 and its equivalents): n₀ = 7.0321, χ₀ = -0.0123 eV⁻¹, χ = -0.0119 eV⁻¹, U = 2.593 eV
Gd (atom 45 and its equivalents): n₀ = 7.0324, χ₀ = -0.0124 eV⁻¹, χ = -0.0120 eV⁻¹, U = 2.615 eV
Gd (atom 46 and its equivalents): n₀ = 7.0315, χ₀ = -0.0122 eV⁻¹, χ = -0.0118 eV⁻¹, U = 2.538 eV
Gd (atom 47 and its equivalents): n₀ = 7.0315, χ₀ = -0.0122 eV⁻¹, χ = -0.0118 eV⁻¹, U = 2.546 eV

Mean energy of the shell's filled levels (eV), polymorph S3, and the U at which r²SCAN+U meets HSE06: U in + (HSE06 − at U in) / (at U in + 1 − at U in)
element  measured from                      HSE06   at U in  at U in + 1  U (eV)
Gd       the mean of the filled S p levels  -4.033  -4.138   -4.673       3.8

Our DFT code, linear response in r²SCAN+U, polymorph S3, in the lowest state of the search below, with U in = Gd 3.8 eV, cell repeated 1×1×1
Crystal: 56 atoms, lattice volume = 1358.305 Å³
Gd (atom 40 and its equivalents): n₀ = 7.0331, χ₀ = -0.0129 eV⁻¹, χ = -0.0124 eV⁻¹, U = 2.667 eV
Gd (atom 41 and its equivalents): n₀ = 7.0333, χ₀ = -0.0129 eV⁻¹, χ = -0.0125 eV⁻¹, U = 2.684 eV
Gd (atom 42 and its equivalents): n₀ = 7.0327, χ₀ = -0.0128 eV⁻¹, χ = -0.0124 eV⁻¹, U = 2.631 eV
Gd (atom 43 and its equivalents): n₀ = 7.0329, χ₀ = -0.0128 eV⁻¹, χ = -0.0124 eV⁻¹, U = 2.650 eV
Gd (atom 44 and its equivalents): n₀ = 7.0332, χ₀ = -0.0129 eV⁻¹, χ = -0.0125 eV⁻¹, U = 2.681 eV
Gd (atom 45 and its equivalents): n₀ = 7.0335, χ₀ = -0.0130 eV⁻¹, χ = -0.0125 eV⁻¹, U = 2.714 eV
Gd (atom 46 and its equivalents): n₀ = 7.0326, χ₀ = -0.0128 eV⁻¹, χ = -0.0123 eV⁻¹, U = 2.627 eV
Gd (atom 47 and its equivalents): n₀ = 7.0326, χ₀ = -0.0128 eV⁻¹, χ = -0.0124 eV⁻¹, U = 2.635 eV

Mean energy of the shell's filled levels (eV), polymorph S3, and the U at which r²SCAN+U meets HSE06: U in + (HSE06 − at U in) / (at U in + 1 − at U in)
element  measured from                      HSE06   at U in  at U in + 1  U (eV)
Gd       the mean of the filled S p levels  -4.033  -4.029   -4.568       3.81

U by element, polymorph S3. The U used comes from the state before the last search, as the mean over that element's sites, and the last column is how far it moves when recalculated in that search's lowest state
element  U used (eV)  from              change (eV)
Gd       3.8          matched to HSE06  0.01

Occupation-matrix control in r²SCAN+U, polymorph S3, Gd with 7 electrons: 1 of 1 starts converged (its two orbital bases give 1 distinct high-spin filling), and the lowest 1 are listed
start                                              above lowest (eV an ion)  gap (eV)  moments (μB)
↑ x3 y3 z3 x(y2-z2) y(z2-x2) z(x2-y2) xyz, ↓ none  0.0000                    1.19      Gd |m| 7.01 to 7.02

Our DFT code, U-ramping in r²SCAN+U, polymorph S3 (some columns)
ramp step   1: up U = 0.0000 eV  F+E_penalty+E_count = -243797.99537330 eV  (n_scf = 40, accepted)
ramp step   2: up U = 0.2500 eV  F+E_penalty+E_count = -243797.91915021 eV  (n_scf = 9, accepted)
ramp step   3: up U = 0.5000 eV  F+E_penalty+E_count = -243797.84642902 eV  (n_scf = 9, accepted)
ramp step   4: up U = 1.0000 eV  F+E_penalty+E_count = -243797.71066302 eV  (n_scf = 11, accepted)
ramp step   5: up U = 1.5000 eV  F+E_penalty+E_count = -243797.58654098 eV  (n_scf = 10, accepted)
ramp step   6: up U = 2.2500 eV  F+E_penalty+E_count = -243797.41929136 eV  (n_scf = 11, accepted)
ramp step   7: up U = 3.0000 eV  F+E_penalty+E_count = -243797.27140213 eV  (n_scf = 10, accepted)
ramp step   8: up U = 3.7500 eV  F+E_penalty+E_count = -243797.13974457 eV  (n_scf = 10, accepted)
ramp step   9: up U = 3.8000 eV  F+E_penalty+E_count = -243797.13147935 eV  (n_scf = 7, accepted)

The routes to the ground state at that U, polymorph S3. Each is named for its start, which the run is free to leave. The fillings tried have the nominal charge's count of electrons, or one within an electron of it. Where none of them beat the state that the search began with, an element's lowest filling is that state's
route                          E (eV)         gap (eV)  moments (μB)
lowest of all                  -243797.13148  1.194     Gd +7.01,+7.01,+7.01,+7.01,+7.01,+7.01,+7.02,+7.01
each element's lowest filling  -243797.13148  1.194     Gd +7.01,+7.01,+7.01,+7.01,+7.01,+7.01,+7.02,+7.01
Our code's search              -243797.13148  1.194     Gd +7.01,+7.01,+7.01,+7.01,+7.01,+7.01,+7.02,+7.01
U-ramping                      -243797.13148  1.194     Gd +7.01,+7.01,+7.01,+7.01,+7.01,+7.01,+7.02,+7.01

The state that goes on, after relaxation of the cell and atoms in r²SCAN+U+D4, polymorph S3
state      atoms  volume (Å³ an atom)  space group  E (eV)         gap (eV)  moments (μB)
filling 1  56     24.78                Pmc2_1       -243805.30153  1.239     Gd +7.02,+7.02,+7.02,+7.02,+7.02,+7.02,+7.02,+7.02

The primitive cell to which the supercells and wavevectors below refer, and its spins, polymorph S3
a =   3.8244  -0.0022  -0.0019  (Å; length 3.824)
b =   0.0050  11.2585  -0.0674  (Å; length 11.259)
c =   0.0236   0.1771  32.2281  (Å; length 32.229)
element  fractional position   moment (μB)
Gd       0.4589 0.5592 0.2996  +7.02
Gd       0.4587 0.0594 0.4496  +7.02
Gd       0.4587 0.7211 0.4165  +7.02
Gd       0.4591 0.2209 0.3327  +7.02
Gd       0.4596 0.5569 0.7998  +7.02
Gd       0.4595 0.0573 0.9494  +7.02
Gd       0.4597 0.7188 0.9165  +7.02
Gd       0.4597 0.2182 0.8326  +7.02

Collinear spin orders in r²SCAN+U, polymorph S3: the lowest 14 of 32, each against parallel spins in its own supercell (rows of the matrix on the primitive cell)
supercell    spins             above parallel (meV a primitive cell)  gap (eV)
100/010/001  uudduudd          -32.688                                1.25
100/010/001  uudduduu          -24.281                                1.27
100/020/001  uddudduuduuduudd  -23.459                                1.28
100/020/001  duududduudduduud  -23.428                                1.28
100/011/002  ddduudddududduuu  -22.969                                1.28
101/010/002  dddduuuuuuuudddd  -22.596                                1.29
100/010/001  udududud          -22.264                                1.28
200/010/001  dddduuuuduuudddd  -20.236                                1.28
110/020/001  duddddududuuuudu  -19.071                                1.29
100/010/001  uuudddud          -18.690                                1.28
100/010/001  uuuduuud          -18.685                                1.27
110/020/001  dudududuuduuudud  -17.607                                1.28
101/010/002  duudduududduuddu  -16.106                                1.29
200/010/001  udduduuduuududdu  -15.910                                1.28

The order that is called the lowest from here on, polymorph S3
uudduudd in 100/010/001
By total energy a primitive cell, a run in another supercell lies below it, because the two supercells' parallel starts differ by more than its lead over that run. That can come from their k-meshes, or from a parallel start trapped in a higher state, which would flatter its supercell's orders, so this order may not be the lowest.


Our DFT code, HSE06, polymorph S3, the lowest order, run in supercell 100/010/001
Crystal: 56 atoms, lattice volume = 1387.705 Å³
Magnetization: 0.0000 μB (276.0000 up, 276.0000 down)
Absolute magnetization: 57.3996 μB (∫|ρ↑−ρ↓|, with the PAW one-centre terms)
E sigma→0 (E₀):  -243429.482619 eV

Our DFT code, HSE06, polymorph S3, a rival (uudduduu in 100/010/001), run in supercell 100/010/001
Crystal: 56 atoms, lattice volume = 1387.705 Å³
Magnetization: 14.0000 μB (283.0000 up, 269.0000 down)
Absolute magnetization: 57.4069 μB (∫|ρ↑−ρ↓|, with the PAW one-centre terms)
E sigma→0 (E₀):  -243429.477909 eV

That rival above the lowest order, polymorph S3. It is the closest among the orders that fit one supercell with the lowest, kept their moments before the hybrid and differ from it in the fitted pairs' alignments. The hybrid's difference is rounded to a hundredth of a meV
functional  meV a primitive cell
r²SCAN+U    8.408
HSE06       4.710

Classical Monte Carlo on the fitted couplings, without anisotropy, polymorph S3. Those that aren't determined keep the damped fit's own values. The order parameter m is the root of the spins' share in their strongest wavevector, and the other columns are the largest cell's. χ is from the net moment's mean square with nothing subtracted, so in a cell with a net moment it grows with the cell
T (K)  m, 640 spins  m, 1536 spins  m, 2816 spins  C (k_B a spin)  χ (μB/T a spin)  net moment / saturation  wavevector
1.39   0.759         0.727          0.709          0.93            0.261            0.003                    0 0 0.5
1.85   0.758         0.768          0.791          1.00            0.277            0.004                    0 0 0
2.28   0.751         0.707          0.705          1.14            0.298            0.004                    0 0 0.5
3.03   0.776         0.725          0.704          0.95            0.334            0.005                    0 0 0
4.02   0.680         0.742          0.674          1.27            0.335            0.006                    0 0 0
5      0.642         0.666          0.638          1.29            0.359            0.007                    0 0 0
6.59   0.589         0.582          0.545          1.51            0.319            0.008                    0 0 0.5
8.75   0.477         0.421          0.393          1.67            0.361            0.009                    0 0 0
10.8   0.285         0.209          0.169          1.21            0.352            0.010                    0 0.125 0
14.4   0.215         0.151          0.117          0.42            0.37             0.012                    0 0.125 0
19.1   0.202         0.136          0.104          0.22            0.305            0.013                    0.045 0.125 0.5

Peaks in that Monte Carlo, polymorph S3
spins  peak of m's variance (K)  maximum of smoothed C (K)  its height (k_B a spin)
640    2.37                      9.39                       1.82
1536   0.89                      10                         1.74
2816   4.33                      9.39                       1.85
peak of m's variance for 8 sets of couplings drawn from the fit's errors, each cooled through half as many temperatures, 640 spins (K): 2.56, 2.49, 2.74, 0.58, 2.7, 5.31, 2.57, 0.77
their standard deviation (K): 1.45
m at the lowest temperature (0.418 K), from the smallest cell to the largest: 0.799, 0.923, 0.750
the largest cell's strongest wavevector at the 35 temperatures below the peak: 0 0 0 at 21; 0 0 0.5 at 14
its highest m there: 0.874
changes of that wavevector where m > 0.7: 0.69–0.74 K, [0.0, 0.0, 0.0] to [0.0, 0.0, 0.5]; 0.74–0.79 K, [0.0, 0.0, 0.5] to [0.0, 0.0, 0.0]; 0.79–0.85 K, [0.0, 0.0, 0.0] to [0.0, 0.0, 0.5]; 0.85–0.91 K, [0.0, 0.0, 0.5] to [0.0, 0.0, 0.0]; 0.98–1.05 K, [0.0, 0.0, 0.0] to [0.0, 0.0, 0.5]; 1.6–1.72 K, [0.0, 0.0, 0.5] to [0.0, 0.0, 0.0]; 1.98–2.0 K, [0.0, 0.0, 0.0] to [0.0, 0.0, 0.5]; 2.63–3.03 K, [0.0, 0.0, 0.5] to [0.0, 0.0, 0.0]
m stays large well above the peak of its variance, so that peak may lie below the temperature at which the order is lost

The lowest order after its own relaxation in r²SCAN+U+D4, polymorph S3
state         atoms  volume (Å³ an atom)  space group  E (eV)         gap (eV)  moments (μB)
lowest order  56     24.78                Pmc2_1       -243805.33436  1.249     Gd +7.03,+7.03,-7.03,-7.03,+7.03,+7.03,-7.03,-7.03



Our DFT code, the lowest of the runs with spin–orbit coupling, polymorph S3. Fully relativistic potentials give this energy a zero of its own
Magnetization: |M| = 0.0001 μB,  M = (-0.0000, +0.0001, -0.0000) μB
E sigma→0 (E₀):  -243291.945025 eV
--- Hubbard shell moments (per corrected site; Tr N in electrons; μ in μ_B) ---
  shell 0 (Gd): Tr N=7.0315  μ_S=(-0.0472, -6.9346, -0.1061)  μ_L=(-0.0001, -0.0148, -0.0003)  μ=(-0.0473, -6.9495, -0.1064)
  shell 1 (Gd): Tr N=7.0315  μ_S=(-0.0472, -6.9347, -0.1061)  μ_L=(-0.0001, -0.0148, -0.0002)  μ=(-0.0473, -6.9495, -0.1063)
  shell 2 (Gd): Tr N=7.0315  μ_S=(+0.0472, +6.9348, +0.1061)  μ_L=(+0.0001, +0.0152, +0.0003)  μ=(+0.0473, +6.9500, +0.1065)
  shell 3 (Gd): Tr N=7.0315  μ_S=(+0.0472, +6.9348, +0.1061)  μ_L=(+0.0001, +0.0152, +0.0001)  μ=(+0.0473, +6.9500, +0.1062)
  shell 4 (Gd): Tr N=7.0315  μ_S=(-0.0472, -6.9346, -0.1061)  μ_L=(-0.0001, -0.0148, -0.0003)  μ=(-0.0473, -6.9494, -0.1064)
  (the other shells' lines are left out)



Our DFT code, high-frequency dielectric response in HSE06, polymorph S3
The run left the spins that it started with, so it sets no share of exact exchange, and the final method is HSE06+D4.

On the structure relaxed in HSE06+D4, polymorph S3 (56 atoms, Pm, 24.414 Å³ an atom). The gaps are between the points of a coarse k-mesh, and so are upper limits
method and order          E (eV)         gap (eV)  net moment (μB)  moments (μB)
HSE06+D4, lowest order    -243447.97717  1.788     0.0              Gd +7.00,+7.00,-7.00,-7.00,+7.00,+7.00,-7.00,-7.00
HSE06+D4, parallel spins  -243447.95792  1.782     56.0             Gd +6.99,+6.99,+7.00,+7.00,+6.99,+6.99,+7.00,+7.00

The lowest order's own cell after that relaxation, and its moments over 0.3 μB, polymorph S3
a =   3.8269  -0.0019  -0.0024  (Å; length 3.827)
b =   0.0056  11.1838  -0.0705  (Å; length 11.184)
c =   0.0199   0.1653  31.9426  (Å; length 31.943)
element  fractional position   moment (μB)
Gd       0.4592 0.5607 0.3000  +7.00
Gd       0.4592 0.0611 0.4492  +7.00
Gd       0.4592 0.7243 0.4166  -7.00
Gd       0.4592 0.2239 0.3326  -7.00
Gd       0.4593 0.5568 0.8003  +7.00
Gd       0.4592 0.0573 0.9489  +7.00
Gd       0.4592 0.7199 0.9168  -7.00
Gd       0.4593 0.2195 0.8323  -7.00

Starting structure, polymorph S4, from a relaxation in r²SCAN+rVV10 that didn't meet its tolerances
atoms  volume (Å³ an atom)
56     24.212

Our DFT code, linear response in r²SCAN+U, polymorph S4, in a first state, with U in = Gd 4.0 eV, cell repeated 1×1×1
Crystal: 56 atoms, lattice volume = 1355.853 Å³
Gd (atom 40 and its equivalents): n₀ = 7.0315, χ₀ = -0.0122 eV⁻¹, χ = -0.0118 eV⁻¹, U = 2.538 eV
Gd (atom 41 and its equivalents): n₀ = 7.0318, χ₀ = -0.0122 eV⁻¹, χ = -0.0118 eV⁻¹, U = 2.537 eV
Gd (atom 42 and its equivalents): n₀ = 7.0320, χ₀ = -0.0123 eV⁻¹, χ = -0.0120 eV⁻¹, U = 2.563 eV
Gd (atom 43 and its equivalents): n₀ = 7.0320, χ₀ = -0.0123 eV⁻¹, χ = -0.0119 eV⁻¹, U = 2.576 eV
Gd (atom 44 and its equivalents): n₀ = 7.0322, χ₀ = -0.0124 eV⁻¹, χ = -0.0120 eV⁻¹, U = 2.567 eV
Gd (atom 45 and its equivalents): n₀ = 7.0323, χ₀ = -0.0124 eV⁻¹, χ = -0.0120 eV⁻¹, U = 2.584 eV
Gd (atom 46 and its equivalents): n₀ = 7.0312, χ₀ = -0.0120 eV⁻¹, χ = -0.0117 eV⁻¹, U = 2.468 eV
Gd (atom 47 and its equivalents): n₀ = 7.0313, χ₀ = -0.0121 eV⁻¹, χ = -0.0118 eV⁻¹, U = 2.486 eV

Mean energy of the shell's filled levels (eV), polymorph S4, and the U at which r²SCAN+U meets HSE06: U in + (HSE06 − at U in) / (at U in + 1 − at U in)
element  measured from                      HSE06   at U in  at U in + 1  U (eV)
Gd       the mean of the filled S p levels  -4.062  -3.88    -4.697       4.22
